# Thermoelectric transport: K2Na2Ca10Ag3HgCl28, polymorph S56

The nominal charges in K2Na2Ca10Ag3HgCl28 are K +1, Na +1, Ca +2, Ag +1, Hg +1 and Cl -1.

Seebeck coefficient from the bands alone at 300 K, by net doping, for S56 with a gap of 0.27 eV, across which heat excites carriers that cancel in it, in μV/K (VASP, r²SCAN without spin–orbit coupling; BoltzTraP2; ± is the largest change with a tenth of the k-points left out)
| State | Carriers | 10¹⁸ per cm³ | 10¹⁹ | 10²⁰ | 10¹⁹, with the rate following the density of states |
| --- | --- | --- | --- | --- | --- |
| S56 | holes (too heavy for band transport) | +385 | +335 ± 1 | +138 | +324 |
| S56 | electrons (too heavy for band transport) | −400 | −311 ± 1 | −122 | −284 |

Spins
No Hubbard term is added. No atom of the relaxed cell has over 0.4 μB. This run started from those small moments, and the cell ended with 1.0 μB. That state is kept at every temperature. That parts the two spins' edges by 1078 meV for holes and over 1.2 eV for electrons. Once heat disorders the moments both spins would count alike, which can double a band's effective density of states and add up to (k/e) ln 2 to the size of its Seebeck coefficient.

No power factor or zT
Neither is given for holes and electrons, since their scattering wasn't calculated.
